# Excerpts of the DFT runs: Y2Ta2Po

Calculated with VASP (r²SCAN+rVV10).

Y2Ta2Po is treated as an alloy, with no charges.

VASP, the last line of OSZICAR for every state that had DFT:
polymorph S1, state S1, 10 atoms: 1 F= -.40403282E+03 E0= -.40400880E+03  d E =-.480493E-01
    E0 / atoms = -404.00880 / 10 = -40.40088 eV

VASP's OSZICAR for state S1:
       N       E                     dE             d eps       ncg     rms          rms(c)
DAV:   1    -0.409064192903E+03   -0.40906E+03   -0.27018E+01 12520   0.182E+01    0.750E+01
DAV:   2    -0.406304104100E+03    0.27601E+01   -0.55566E+01 12544   0.162E+01    0.594E+01
DAV:   3    -0.404674268903E+03    0.16298E+01   -0.22047E+01 13984   0.111E+01    0.290E+01
DAV:   4    -0.403964241039E+03    0.71003E+00   -0.52341E+00 13520   0.631E+00    0.847E+00
DAV:   5    -0.404045875077E+03   -0.81634E-01   -0.40785E-01 14040   0.265E+00    0.298E+00
DAV:   6    -0.404031911564E+03    0.13964E-01   -0.77965E-02 13384   0.110E+00    0.186E+00
DAV:   7    -0.404032708752E+03   -0.79719E-03   -0.10620E-02 14048   0.473E-01    0.108E+00
DAV:   8    -0.404032981808E+03   -0.27306E-03   -0.24378E-03 13440   0.196E-01    0.562E-01
DAV:   9    -0.404032814134E+03    0.16767E-03   -0.16348E-03 13784   0.227E-01    0.440E-01
DAV:  10    -0.404032823757E+03   -0.96229E-05   -0.22944E-04 11688   0.648E-02    0.801E-02
DAV:  11    -0.404032823354E+03    0.40359E-06   -0.27582E-05 11168   0.326E-02
   1 F= -.40403282E+03 E0= -.40400880E+03  d E =-.480493E-01

VASP's OUTCAR for state S1, positions and forces, with the atoms in the order Y Y Y Y Ta Ta Ta Ta Po Po:
 POSITION                                       TOTAL-FORCE (eV/Angst)
 -----------------------------------------------------------------------------------
      2.09567     -8.20630      4.51390         0.000000      0.040619      0.000000
      4.19135     -2.25093      1.50463         0.000000     -0.040619      0.000000
      4.19135     -7.15735      1.50463        -0.000000     -0.008516      0.000000
      2.09567     -3.29988      4.51390        -0.000000      0.008516      0.000000
      2.09567      0.00000      3.00927        -0.000000     -0.000000     -0.000000
      2.09567      0.00000      0.00000        -0.000000     -0.000000     -0.000000
      4.19135     -0.86830      4.51390        -0.000000      0.056576      0.000000
      2.09567     -9.58893      1.50463         0.000000     -0.056576      0.000000
      2.09567     -4.58643      1.50463         0.000000     -0.006949     -0.000000
      4.19135     -5.87079      4.51390        -0.000000      0.006949      0.000000
 -----------------------------------------------------------------------------------
    total drift:                               -0.000000      0.000000      0.000000
